# Powder patterns and thermal motion: CeV3SbF20, polymorph S155

DFT here is VASP in r²SCAN+rVV10.

The nominal charges in CeV3SbF20 are Ce +3, V +4, Sb +5 and F -1.

Conventional cell of polymorph S155 at 300 K, from DFT's static cell and the learned potential's expansion by zero-point and thermal motion together
| Space group | a (Å) | b | c | α (°) | β | γ |
| --- | --- | --- | --- | --- | --- | --- |
| P1 | 5.340 | 10.554 | 12.813 | 90.1 | 101.9 | 90.2 |

Its highest X-ray peaks from 2θ = 3.1° to 70°, simulated for a wavelength of 1.5406 Å and lines 0.12° wide, each given by the reflection that adds the most at its top
| h k l | d (Å) | 2θ (°) | Peak's height (highest = 100) |
| --- | --- | --- | --- |
| 0 0 1 | 12.539 | 7.04 | 38 |
| 0 2 1 | 4.859 | 18.24 | 94 |
| −1 1 1 | 4.683 | 18.93 | 45 |
| −1 1 2 | 4.136 | 21.47 | 100 |
| 1 0 2 | 3.661 | 24.29 | 68 |
| 0 1 4 | 3.003 | 29.73 | 41 |

Mean square displacements in S155 at 300 K, in the learned potential (Å²)
| F | V | Sb | Ce |
| --- | --- | --- | --- |
| 0.0259 | 0.0108 | 0.0161 | 0.0094 |

Limits and warnings
Texture, absorption, anomalous scattering and diffuse scattering are left out.
The peaks' angles have no error bar, since the learned potential's relaxed structure is too far from DFT's for their lines to be compared.
The neutron pattern is the nuclei's alone, with no magnetic lines.
For these phonons DFT's structure of S155 was relaxed afresh in the learned potential, which changed it by 2.0% in volume and up to 0.36 Å in an atom's place. Only the thermal motion and expansion come from the result, which can differ from the search's structure too.
With the force constants interpolated between the supercell's own wave vectors, S155 has imaginary modes down to 0.03i THz, which are left out of any sum that meets them. They may be artefacts of that interpolation.
In S155 50% of the rms force at 600 K isn't harmonic, so its values at that temperature and above are rough.
For F in S155 40% of the rms force isn't harmonic at 300 K, so that element's motion is rough from there.
No separate long-range electric term is added to the phonons, so the splitting of longitudinal from transverse optical modes is missing at Γ and rough near it.
